# A comparison of methods: Sr4Cu8Si5Se3O24

The nominal charges in Sr4Cu8Si5Se3O24 are Sr +2, Cu +1, Si +4, Se +4 and O -2.

VASP's OUTCAR for polymorph F1, relaxed in r2SCAN+D3(BJ)
  FREE ENERGIE OF THE ION-ELECTRON SYSTEM (eV)
  ---------------------------------------------------
  free  energy   TOTEN  =      -486.22422346 eV
  energy  without entropy=     -486.22422346  energy(sigma->0) =     -486.22422346
 Edisp (eV)   -3.94112
  in kB      -5.86430    -5.76858    -5.79142    -0.01141    -0.02308    -0.00359
  external pressure =       -5.81 kB  Pullay stress =        0.00 kB
 VOLUME and BASIS-vectors are now :
 -----------------------------------------------------------------------------
  energy-cutoff  :      600.00
  volume of cell :      659.64
      direct lattice vectors                 reciprocal lattice vectors
     7.537072021  0.004712648 -0.008652261     0.132682292 -0.026754310 -0.010412821
     1.507741815  7.477339653 -0.000040502    -0.000127729  0.133762952 -0.038408989
     1.596640096  3.362552398 11.705098426     0.000098077 -0.000019314  0.085425027
  length of vectors
     7.537078461  7.627836762 12.282725569     0.135752755  0.139168222  0.085425086

VASP's OUTCAR for polymorph F1, relaxed in r2SCAN+D4
  FREE ENERGIE OF THE ION-ELECTRON SYSTEM (eV)
  ---------------------------------------------------
  free  energy   TOTEN  =      -485.68659432 eV
  energy  without entropy=     -485.68659432  energy(sigma->0) =     -485.68659432
  Edisp (eV):   -3.39294
  in kB      -4.88781    -4.84219    -4.84148    -0.02353    -0.07272    -0.06035
  external pressure =       -4.86 kB  Pullay stress =        0.00 kB
 VOLUME and BASIS-vectors are now :
 -----------------------------------------------------------------------------
  energy-cutoff  :      600.00
  volume of cell :      662.27
      direct lattice vectors                 reciprocal lattice vectors
     7.558837668  0.008386608 -0.011121189     0.132309977 -0.026804552 -0.010354896
     1.515738188  7.481186323  0.001683949    -0.000204893  0.133718801 -0.038422843
     1.599084027  3.368202114 11.713456696     0.000125649 -0.000044673  0.085367588
  length of vectors
     7.558850501  7.633191592 12.292555591     0.135394379  0.139129704  0.085367692

VASP's OUTCAR for polymorph F1, relaxed in r2SCAN+rVV10
  FREE ENERGIE OF THE ION-ELECTRON SYSTEM (eV)
  ---------------------------------------------------
  free  energy   TOTEN  =      -472.65916033 eV
  energy  without entropy=     -472.65916033  energy(sigma->0) =     -472.65916033
  in kB      -2.98398    -2.96080    -3.10320     0.00925    -0.00109    -0.03978
  external pressure =       -3.02 kB  Pullay stress =        0.00 kB
 VOLUME and BASIS-vectors are now :
 -----------------------------------------------------------------------------
  energy-cutoff  :      600.00
  volume of cell :      655.53
      direct lattice vectors                 reciprocal lattice vectors
     7.508524260 -0.025524410  0.025799839     0.133123801 -0.027201828 -0.009984490
     1.522900014  7.466329638 -0.036413996     0.000588906  0.133623352 -0.039192549
     1.573454396  3.416359559 11.671403164    -0.000292435  0.000477026  0.085579294
  length of vectors
     7.508611968  7.620146238 12.262500691     0.136240874  0.139253736  0.085581123

VASP's OUTCAR for polymorph F2, relaxed in r2SCAN+D3(BJ)
  FREE ENERGIE OF THE ION-ELECTRON SYSTEM (eV)
  ---------------------------------------------------
  free  energy   TOTEN  =      -486.55066822 eV
  energy  without entropy=     -486.55066822  energy(sigma->0) =     -486.55066822
 Edisp (eV)   -4.27171
  in kB      -3.51315    -3.55972    -3.43189     0.10614    -0.07492    -0.04417
  external pressure =       -3.50 kB  Pullay stress =        0.00 kB
 VOLUME and BASIS-vectors are now :
 -----------------------------------------------------------------------------
  energy-cutoff  :      600.00
  volume of cell :      610.22
      direct lattice vectors                 reciprocal lattice vectors
     7.073558502 -0.005127840 -0.003631462     0.141336328 -0.051723800  0.004410626
     2.830470846  7.734059954 -0.003034177     0.000076825  0.129257183 -0.032875789
     0.689771009  2.835642649 11.150460100     0.000046051  0.000018327  0.089674888
  length of vectors
     7.073561293  8.235730556 11.526032002     0.150568133  0.133372571  0.089674902

VASP's OUTCAR for polymorph F2, relaxed in r2SCAN+D4
  FREE ENERGIE OF THE ION-ELECTRON SYSTEM (eV)
  ---------------------------------------------------
  free  energy   TOTEN  =      -485.90958211 eV
  energy  without entropy=     -485.90958211  energy(sigma->0) =     -485.90958211
  Edisp (eV):   -3.59081
  in kB      -4.32183    -4.06195    -4.04642    -0.16713     0.12085    -0.16427
  external pressure =       -4.14 kB  Pullay stress =        0.00 kB
 VOLUME and BASIS-vectors are now :
 -----------------------------------------------------------------------------
  energy-cutoff  :      600.00
  volume of cell :      616.65
      direct lattice vectors                 reciprocal lattice vectors
     7.094558153 -0.007429004 -0.008299240     0.140904520 -0.051534445  0.004598465
     2.836368882  7.756260991  0.012483869     0.000096403  0.128945987 -0.033015743
     0.683548282  2.868950742 11.206943849     0.000104239 -0.000181802  0.089270576
  length of vectors
     7.094566897  8.258615431 11.588516171     0.150103394  0.133105658  0.089270822

VASP's OUTCAR for polymorph F2, relaxed in r2SCAN+rVV10
  FREE ENERGIE OF THE ION-ELECTRON SYSTEM (eV)
  ---------------------------------------------------
  free  energy   TOTEN  =      -473.01746170 eV
  energy  without entropy=     -473.01746170  energy(sigma->0) =     -473.01746170
  in kB      -3.88347    -3.93647    -4.06817    -0.02481    -0.04656    -0.05399
  external pressure =       -3.96 kB  Pullay stress =        0.00 kB
 VOLUME and BASIS-vectors are now :
 -----------------------------------------------------------------------------
  energy-cutoff  :      600.00
  volume of cell :      609.55
      direct lattice vectors                 reciprocal lattice vectors
     7.062473179  0.079739387  0.065934384     0.142098398 -0.050121680  0.006529977
     2.745475274  7.770313501 -0.102063169    -0.001125147  0.128632155 -0.035045846
     0.558704808  3.031035337 11.107164634    -0.000853864  0.001479527  0.089671180
  length of vectors
     7.063231068  8.241712399 11.526857008     0.150820350  0.133325574  0.089687450

VASP's OUTCAR for polymorph S6, relaxed in r2SCAN+D3(BJ)
  FREE ENERGIE OF THE ION-ELECTRON SYSTEM (eV)
  ---------------------------------------------------
  free  energy   TOTEN  =      -486.64073955 eV
  energy  without entropy=     -486.64073955  energy(sigma->0) =     -486.64073955
 Edisp (eV)   -4.23757
  in kB      -3.55391    -3.73235    -3.74964     0.08595     0.11685     0.03398
  external pressure =       -3.68 kB  Pullay stress =        0.00 kB
 VOLUME and BASIS-vectors are now :
 -----------------------------------------------------------------------------
  energy-cutoff  :      600.00
  volume of cell :      614.92
      direct lattice vectors                 reciprocal lattice vectors
     7.318744240  0.006058350  0.000777435     0.136667914 -0.040590234  0.010803465
     2.236055612  7.530033371  0.004513419    -0.000105453  0.132858382 -0.042596071
     0.180573826  3.579073573 11.162787447    -0.000009476 -0.000050891  0.089599830
  length of vectors
     7.318746789  7.855021810 11.723915649     0.142976924  0.139519841  0.089599845

VASP's OUTCAR for polymorph S6, relaxed in r2SCAN+D4
  FREE ENERGIE OF THE ION-ELECTRON SYSTEM (eV)
  ---------------------------------------------------
  free  energy   TOTEN  =      -486.00893509 eV
  energy  without entropy=     -486.00893509  energy(sigma->0) =     -486.00893509
  Edisp (eV):   -3.57904
  in kB      -3.90565    -4.12336    -4.09975     0.08340     0.17706     0.07106
  external pressure =       -4.04 kB  Pullay stress =        0.00 kB
 VOLUME and BASIS-vectors are now :
 -----------------------------------------------------------------------------
  energy-cutoff  :      600.00
  volume of cell :      619.22
      direct lattice vectors                 reciprocal lattice vectors
     7.345254885  0.015335548  0.004770723     0.136220259 -0.040688754  0.010786871
     2.253683867  7.549943586  0.018577801    -0.000249126  0.132630942 -0.042775698
     0.191843984  3.606462394 11.181131712    -0.000057708 -0.000203010  0.089502856
  length of vectors
     7.345272443  7.879155048 11.749939637     0.142575910  0.139358492  0.089503104

VASP's OUTCAR for polymorph S6, relaxed in r2SCAN+rVV10
  FREE ENERGIE OF THE ION-ELECTRON SYSTEM (eV)
  ---------------------------------------------------
  free  energy   TOTEN  =      -473.10289945 eV
  energy  without entropy=     -473.10289945  energy(sigma->0) =     -473.10289945
  in kB      -3.12665    -3.05145    -3.07241    -0.04738     0.03965    -0.06908
  external pressure =       -3.08 kB  Pullay stress =        0.00 kB
 VOLUME and BASIS-vectors are now :
 -----------------------------------------------------------------------------
  energy-cutoff  :      600.00
  volume of cell :      613.06
      direct lattice vectors                 reciprocal lattice vectors
     7.305619658 -0.007440476 -0.014554336     0.136861792 -0.040490867  0.011094458
     2.233267693  7.518392673 -0.110215585     0.000046331  0.132342505 -0.044400351
     0.202028996  3.725723116 11.105337778     0.000179827  0.001260375  0.089620674
  length of vectors
     7.305637944  7.843842199 11.715389691     0.143156374  0.139592020  0.089629717

VASP's OUTCAR for polymorph F3, relaxed in r2SCAN+D3(BJ)
  FREE ENERGIE OF THE ION-ELECTRON SYSTEM (eV)
  ---------------------------------------------------
  free  energy   TOTEN  =      -486.36200009 eV
  energy  without entropy=     -486.36200009  energy(sigma->0) =     -486.36200009
 Edisp (eV)   -4.04168
  in kB      -4.29115    -4.33948    -4.31544     0.08550     0.08383     0.00487
  external pressure =       -4.32 kB  Pullay stress =        0.00 kB
 VOLUME and BASIS-vectors are now :
 -----------------------------------------------------------------------------
  energy-cutoff  :      600.00
  volume of cell :      643.74
      direct lattice vectors                 reciprocal lattice vectors
     7.545137215  0.004680642 -0.005038156     0.132543014 -0.026589512 -0.013741527
     1.546697692  7.709738512  0.000421367    -0.000108086  0.129730029 -0.041345216
     1.855292685  3.528682239 11.067193868     0.000060342 -0.000017044  0.090352460
  length of vectors
     7.545140349  7.863354364 11.763353663     0.135880396  0.136159167  0.090352482

VASP's OUTCAR for polymorph F3, relaxed in r2SCAN+D4
  FREE ENERGIE OF THE ION-ELECTRON SYSTEM (eV)
  ---------------------------------------------------
  free  energy   TOTEN  =      -485.78208123 eV
  energy  without entropy=     -485.78208123  energy(sigma->0) =     -485.78208123
  Edisp (eV):   -3.43754
  in kB      -4.31801    -4.37928    -4.34795     0.12173     0.10396     0.03725
  external pressure =       -4.35 kB  Pullay stress =        0.00 kB
 VOLUME and BASIS-vectors are now :
 -----------------------------------------------------------------------------
  energy-cutoff  :      600.00
  volume of cell :      647.56
      direct lattice vectors                 reciprocal lattice vectors
     7.563133792  0.010319543  0.005971408     0.132267643 -0.026650658 -0.013875387
     1.556141363  7.718219710  0.009478456    -0.000144243  0.129643423 -0.041352612
     1.878520990  3.543192189 11.101610726    -0.000071022 -0.000096353  0.090119789
  length of vectors
     7.563143190  7.873536771 11.803762650     0.135637433  0.136078934  0.090119868

VASP's OUTCAR for polymorph F3, relaxed in r2SCAN+rVV10
  FREE ENERGIE OF THE ION-ELECTRON SYSTEM (eV)
  ---------------------------------------------------
  free  energy   TOTEN  =      -472.79844757 eV
  energy  without entropy=     -472.79844757  energy(sigma->0) =     -472.79844757
  in kB      -5.73400    -5.61063    -5.95024     0.03665     0.04348     0.02242
  external pressure =       -5.76 kB  Pullay stress =        0.00 kB
 VOLUME and BASIS-vectors are now :
 -----------------------------------------------------------------------------
  energy-cutoff  :      600.00
  volume of cell :      644.59
      direct lattice vectors                 reciprocal lattice vectors
     7.544960688  0.045279247  0.098643676     0.132173203  0.027361705  0.015403510
    -1.587576068  7.706187218 -0.066180379    -0.001410160  0.129889606  0.048237208
    -0.438903206 -4.123688189 11.091133378    -0.001183953  0.000531694  0.090312943
  length of vectors
     7.545741353  7.868297087 11.841059070     0.135851709  0.138564521  0.090322268

VASP's OUTCAR for polymorph S7, relaxed in r2SCAN+D3(BJ)
  FREE ENERGIE OF THE ION-ELECTRON SYSTEM (eV)
  ---------------------------------------------------
  free  energy   TOTEN  =      -486.27068806 eV
  energy  without entropy=     -486.27068806  energy(sigma->0) =     -486.27068806
 Edisp (eV)   -4.03651
  in kB      -4.39742    -4.38310    -4.30743    -0.05813    -0.00599    -0.05018
  external pressure =       -4.36 kB  Pullay stress =        0.00 kB
 VOLUME and BASIS-vectors are now :
 -----------------------------------------------------------------------------
  energy-cutoff  :      600.00
  volume of cell :      645.56
      direct lattice vectors                 reciprocal lattice vectors
     7.576326649  0.000177091 -0.005630270     0.131998083  0.011689087  0.011130446
    -0.747863717  8.449954451 -0.005001971     0.000016638  0.118360763  0.026112150
    -0.653421071 -2.224958566 10.085675107     0.000073695  0.000065226  0.099169691
  length of vectors
     7.576328743  8.482986230 10.348828054     0.132981260  0.121206909  0.099169739

VASP's OUTCAR for polymorph S7, relaxed in r2SCAN+D4
  FREE ENERGIE OF THE ION-ELECTRON SYSTEM (eV)
  ---------------------------------------------------
  free  energy   TOTEN  =      -485.69215552 eV
  energy  without entropy=     -485.69215552  energy(sigma->0) =     -485.69215552
  Edisp (eV):   -3.42968
  in kB      -4.73042    -4.52734    -4.48246     0.07921    -0.10162    -0.08580
  external pressure =       -4.58 kB  Pullay stress =        0.00 kB
 VOLUME and BASIS-vectors are now :
 -----------------------------------------------------------------------------
  energy-cutoff  :      600.00
  volume of cell :      650.62
      direct lattice vectors                 reciprocal lattice vectors
     7.601685445  0.020616710 -0.011886426     0.131536587  0.011335297  0.011227813
    -0.727539097  8.462200774 -0.019910355    -0.000279547  0.118210308  0.026254942
    -0.669898717 -2.248939333 10.118496821     0.000153969  0.000245920  0.098893761
  length of vectors
     7.601722695  8.493441676 10.387033760     0.132500666  0.121091193  0.098894186

VASP's OUTCAR for polymorph S7, relaxed in r2SCAN+rVV10
  FREE ENERGIE OF THE ION-ELECTRON SYSTEM (eV)
  ---------------------------------------------------
  free  energy   TOTEN  =      -472.69075574 eV
  energy  without entropy=     -472.69075574  energy(sigma->0) =     -472.69075574
  in kB      -1.78485    -1.77349    -1.94671    -0.27145    -0.00336    -0.15661
  external pressure =       -1.84 kB  Pullay stress =        0.00 kB
 VOLUME and BASIS-vectors are now :
 -----------------------------------------------------------------------------
  energy-cutoff  :      600.00
  volume of cell :      641.95
      direct lattice vectors                 reciprocal lattice vectors
     7.558524540 -0.116061337  0.080395963     0.132314264  0.009567659  0.012560651
    -0.617451653  8.453547683  0.065044018     0.001526398  0.118196315  0.027124574
    -0.786459972 -2.291643206 10.030175527    -0.001070451 -0.000843172  0.099422575
  length of vectors
     7.559843051  8.476316753 10.318651510     0.133253047  0.121278363  0.099431913

VASP's OUTCAR for polymorph S8, relaxed in r2SCAN+D3(BJ)
  FREE ENERGIE OF THE ION-ELECTRON SYSTEM (eV)
  ---------------------------------------------------
  free  energy   TOTEN  =      -486.56822467 eV
  energy  without entropy=     -486.56822467  energy(sigma->0) =     -486.56822467
 Edisp (eV)   -4.26274
  in kB      -4.03207    -3.84015    -4.02896    -0.04098    -0.15239    -0.05424
  external pressure =       -3.97 kB  Pullay stress =        0.00 kB
 VOLUME and BASIS-vectors are now :
 -----------------------------------------------------------------------------
  energy-cutoff  :      600.00
  volume of cell :      611.00
      direct lattice vectors                 reciprocal lattice vectors
     7.191897707 -0.000804403 -0.003811620     0.139043092 -0.041346731  0.004448763
     2.241408070  7.537024172 -0.004720037    -0.000008717  0.132653119 -0.044443176
     0.762185807  3.775667455 11.269388718     0.000047025  0.000041575  0.088718848
  length of vectors
     7.191898762  7.863247788 11.909480006     0.145128651  0.139900128  0.088718870

VASP's OUTCAR for polymorph S8, relaxed in r2SCAN+D4
  FREE ENERGIE OF THE ION-ELECTRON SYSTEM (eV)
  ---------------------------------------------------
  free  energy   TOTEN  =      -485.93240921 eV
  energy  without entropy=     -485.93240921  energy(sigma->0) =     -485.93240921
  Edisp (eV):   -3.60107
  in kB      -4.07788    -4.22267    -4.32885    -0.01586    -0.07253    -0.07637
  external pressure =       -4.21 kB  Pullay stress =        0.00 kB
 VOLUME and BASIS-vectors are now :
 -----------------------------------------------------------------------------
  energy-cutoff  :      600.00
  volume of cell :      615.05
      direct lattice vectors                 reciprocal lattice vectors
     7.208181898  0.010113898 -0.013421747     0.138798042 -0.041496542  0.004607843
     2.257932799  7.551243246 -0.010019925    -0.000268281  0.132449996 -0.044273773
     0.754609694  3.778816630 11.300184548     0.000164619  0.000068157  0.088460345
  length of vectors
     7.208201489  7.881601074 11.939139907     0.144941684  0.139654003  0.088460525

VASP's OUTCAR for polymorph S8, relaxed in r2SCAN+rVV10
  FREE ENERGIE OF THE ION-ELECTRON SYSTEM (eV)
  ---------------------------------------------------
  free  energy   TOTEN  =      -473.03704023 eV
  energy  without entropy=     -473.03704023  energy(sigma->0) =     -473.03704023
  in kB      -4.30928    -4.33201    -4.51804     0.00670    -0.00474    -0.04891
  external pressure =       -4.39 kB  Pullay stress =        0.00 kB
 VOLUME and BASIS-vectors are now :
 -----------------------------------------------------------------------------
  energy-cutoff  :      600.00
  volume of cell :      610.54
      direct lattice vectors                 reciprocal lattice vectors
     7.189425853  0.005428292  0.008923230     0.139118437 -0.041238215  0.004725364
     2.235825104  7.539686655 -0.025665037    -0.000044149  0.132491323 -0.045028225
     0.751466098  3.824477076 11.252427700    -0.000110422  0.000334894  0.088763262
  length of vectors
     7.189433440  7.864251232 11.908335540     0.145178714  0.139933890  0.088763962

VASP's OUTCAR for polymorph S12, relaxed in r2SCAN+D3(BJ)
  FREE ENERGIE OF THE ION-ELECTRON SYSTEM (eV)
  ---------------------------------------------------
  free  energy   TOTEN  =      -486.64401253 eV
  energy  without entropy=     -486.64401253  energy(sigma->0) =     -486.64401253
 Edisp (eV)   -4.36994
  in kB      -3.81863    -3.96536    -3.90282     0.01881     0.06268    -0.10302
  external pressure =       -3.90 kB  Pullay stress =        0.00 kB
 VOLUME and BASIS-vectors are now :
 -----------------------------------------------------------------------------
  energy-cutoff  :      600.00
  volume of cell :      595.85
      direct lattice vectors                 reciprocal lattice vectors
     7.050773069  0.004849734 -0.004053573     0.141808766  0.038822981  0.012263271
    -2.045562325  7.471083788  0.002358574    -0.000068135  0.133817605  0.041586262
    -0.015813277 -3.514425704 11.308805637     0.000050845 -0.000013993  0.088422390
  length of vectors
     7.050775903  7.746058595 11.842319157     0.147537581  0.140130558  0.088422406

VASP's OUTCAR for polymorph S12, relaxed in r2SCAN+D4
  FREE ENERGIE OF THE ION-ELECTRON SYSTEM (eV)
  ---------------------------------------------------
  free  energy   TOTEN  =      -486.00574627 eV
  energy  without entropy=     -486.00574627  energy(sigma->0) =     -486.00574627
  Edisp (eV):   -3.68604
  in kB      -7.41325    -7.35248    -7.33758    -0.12359     0.07553     0.18919
  external pressure =       -7.37 kB  Pullay stress =        0.00 kB
 VOLUME and BASIS-vectors are now :
 -----------------------------------------------------------------------------
  energy-cutoff  :      600.00
  volume of cell :      604.10
      direct lattice vectors                 reciprocal lattice vectors
     7.105696101 -0.005768348  0.002948382     0.140758558  0.038873160  0.012446783
    -2.070804469  7.498651567 -0.001031074     0.000090757  0.133388181  0.042238375
    -0.011063926 -3.590953718 11.340204012    -0.000036588  0.000002021  0.088182439
  length of vectors
     7.105699054  7.779332075 11.895179614     0.146557213  0.139916030  0.088182447

VASP's OUTCAR for polymorph S12, relaxed in r2SCAN+rVV10
  FREE ENERGIE OF THE ION-ELECTRON SYSTEM (eV)
  ---------------------------------------------------
  free  energy   TOTEN  =      -473.12585767 eV
  energy  without entropy=     -473.12585767  energy(sigma->0) =     -473.12585767
  in kB      -4.27117    -4.31538    -4.52029     0.02432    -0.07943    -0.07019
  external pressure =       -4.37 kB  Pullay stress =        0.00 kB
 VOLUME and BASIS-vectors are now :
 -----------------------------------------------------------------------------
  energy-cutoff  :      600.00
  volume of cell :      596.26
      direct lattice vectors                 reciprocal lattice vectors
     7.054682141 -0.009953360 -0.004904540     0.141812864  0.038588672  0.012353708
    -2.041253067  7.485783754  0.049336362     0.000217722  0.133365710  0.042515556
    -0.004139319 -3.593407853 11.272069170     0.000060751 -0.000566934  0.088534147
  length of vectors
     7.054690868  7.759259408 11.830982229     0.147487586  0.139978686  0.088535983

VASP's OUTCAR for polymorph S11, relaxed in r2SCAN+D3(BJ)
  FREE ENERGIE OF THE ION-ELECTRON SYSTEM (eV)
  ---------------------------------------------------
  free  energy   TOTEN  =      -486.64860483 eV
  energy  without entropy=     -486.64860483  energy(sigma->0) =     -486.64860483
 Edisp (eV)   -4.30456
  in kB      -3.46639    -3.60561    -3.45836    -0.18998     0.01353    -0.07148
  external pressure =       -3.51 kB  Pullay stress =        0.00 kB
 VOLUME and BASIS-vectors are now :
 -----------------------------------------------------------------------------
  energy-cutoff  :      600.00
  volume of cell :      605.11
      direct lattice vectors                 reciprocal lattice vectors
     7.177381115 -0.000854740  0.004438996     0.139313811 -0.041184408  0.012724586
     2.208674977  7.473078340  0.005923928     0.000041678  0.133834338 -0.041618395
     0.006681818  3.508748088 11.283262051    -0.000054830 -0.000054063  0.088643697
  length of vectors
     7.177382538  7.792636275 11.816232915     0.145830067  0.140156065  0.088643730

VASP's OUTCAR for polymorph S11, relaxed in r2SCAN+D4
  FREE ENERGIE OF THE ION-ELECTRON SYSTEM (eV)
  ---------------------------------------------------
  free  energy   TOTEN  =      -486.02478843 eV
  energy  without entropy=     -486.02478843  energy(sigma->0) =     -486.02478843
  Edisp (eV):   -3.63576
  in kB      -7.00638    -7.04203    -7.03232    -0.05321    -0.01285    -0.01301
  external pressure =       -7.03 kB  Pullay stress =        0.00 kB
 VOLUME and BASIS-vectors are now :
 -----------------------------------------------------------------------------
  energy-cutoff  :      600.00
  volume of cell :      613.60
      direct lattice vectors                 reciprocal lattice vectors
     7.234600716  0.000133679 -0.000976797     0.138227070 -0.041481860  0.012400885
     2.249314863  7.494534622 -0.002335996    -0.000008195  0.133419798 -0.042439043
     0.064996210  3.599424881 11.315853802     0.000011930  0.000023962  0.088363900
  length of vectors
     7.234600783  7.824798528 11.874705523     0.144849058  0.140006839  0.088363904

VASP's OUTCAR for polymorph S11, relaxed in r2SCAN+rVV10
  FREE ENERGIE OF THE ION-ELECTRON SYSTEM (eV)
  ---------------------------------------------------
  free  energy   TOTEN  =      -473.12227598 eV
  energy  without entropy=     -473.12227598  energy(sigma->0) =     -473.12227598
  in kB      -1.70676    -1.83027    -1.59207    -0.03661    -0.04546    -0.07252
  external pressure =       -1.71 kB  Pullay stress =        0.00 kB
 VOLUME and BASIS-vectors are now :
 -----------------------------------------------------------------------------
  energy-cutoff  :      600.00
  volume of cell :      603.11
      direct lattice vectors                 reciprocal lattice vectors
     7.163114059  0.024233503 -0.013928122     0.139766576 -0.040613083  0.012904069
     2.179766203  7.478410730 -0.072623665    -0.000534730  0.133458446 -0.042802959
     0.009772255  3.603901909 11.236744671     0.000169787  0.000812208  0.088733103
  length of vectors
     7.163168592  7.789947493 11.800535381     0.146118559  0.140155400  0.088736983

VASP's OUTCAR for polymorph S41, relaxed in r2SCAN+D3(BJ)
  FREE ENERGIE OF THE ION-ELECTRON SYSTEM (eV)
  ---------------------------------------------------
  free  energy   TOTEN  =      -486.04127239 eV
  energy  without entropy=     -486.04127239  energy(sigma->0) =     -486.04127239
 Edisp (eV)   -4.01972
  in kB      -3.60289    -3.57012    -3.56719    -0.00580    -0.01530    -0.05911
  external pressure =       -3.58 kB  Pullay stress =        0.00 kB
 VOLUME and BASIS-vectors are now :
 -----------------------------------------------------------------------------
  energy-cutoff  :      600.00
  volume of cell :      647.90
      direct lattice vectors                 reciprocal lattice vectors
     8.409833939 -0.000000000 -0.000000000     0.118908412 -0.040451778 -0.019298460
     2.800673770  8.232608972 -0.000000000     0.000000000  0.121468177 -0.026249334
     2.206748994  2.022281379  9.358059583     0.000000000  0.000000000  0.106859760
  length of vectors
     8.409833939  8.695954464  9.825102659     0.127074732  0.124272062  0.106859760

VASP's OUTCAR for polymorph S41, relaxed in r2SCAN+D4
  FREE ENERGIE OF THE ION-ELECTRON SYSTEM (eV)
  ---------------------------------------------------
  free  energy   TOTEN  =      -485.46110803 eV
  energy  without entropy=     -485.46110803  energy(sigma->0) =     -485.46110803
  Edisp (eV):   -3.41967
  in kB      -4.01959    -3.97307    -3.95907    -0.00767    -0.01220    -0.04450
  external pressure =       -3.98 kB  Pullay stress =        0.00 kB
 VOLUME and BASIS-vectors are now :
 -----------------------------------------------------------------------------
  energy-cutoff  :      600.00
  volume of cell :      651.48
      direct lattice vectors                 reciprocal lattice vectors
     8.421507485  0.000000000 -0.000000000     0.118743586 -0.040375550 -0.019286663
     2.804415353  8.247722672 -0.000000000    -0.000000000  0.121245590 -0.026306330
     2.215398714  2.035037811  9.379467098     0.000000000  0.000000000  0.106615865
  length of vectors
     8.421507485  8.711468002  9.850064640     0.126894443  0.124066579  0.106615865

VASP's OUTCAR for polymorph S41, relaxed in r2SCAN+rVV10
  FREE ENERGIE OF THE ION-ELECTRON SYSTEM (eV)
  ---------------------------------------------------
  free  energy   TOTEN  =      -472.45003112 eV
  energy  without entropy=     -472.45003112  energy(sigma->0) =     -472.45003112
  in kB      -4.40580    -4.54828    -4.31365    -0.04824    -0.04039     0.00514
  external pressure =       -4.42 kB  Pullay stress =        0.00 kB
 VOLUME and BASIS-vectors are now :
 -----------------------------------------------------------------------------
  energy-cutoff  :      600.00
  volume of cell :      647.01
      direct lattice vectors                 reciprocal lattice vectors
     8.412608305 -0.003939134 -0.048347297     0.118735418 -0.040483363 -0.019979769
     2.803985478  8.231257241 -0.014844483    -0.000092927  0.121472770 -0.026066781
     2.253064727  2.003731393  9.329476984     0.000615164 -0.000016513  0.107042130
  length of vectors
     8.412748153  8.695754751  9.804610189     0.127028317  0.124238157  0.107043898

VASP's OUTCAR for Cu3Se2, relaxed in r2SCAN+D3(BJ)
  FREE ENERGIE OF THE ION-ELECTRON SYSTEM (eV)
  ---------------------------------------------------
  free  energy   TOTEN  =      -126.44603988 eV
  energy  without entropy=     -126.39325476  energy(sigma->0) =     -126.41964732
 Edisp (eV)   -2.09743
  in kB      -7.77888    -7.77888    -6.49612     0.00000     0.00000     0.00000
  external pressure =       -7.35 kB  Pullay stress =        0.00 kB
 VOLUME and BASIS-vectors are now :
 -----------------------------------------------------------------------------
  energy-cutoff  :      600.00
  volume of cell :      169.23
      direct lattice vectors                 reciprocal lattice vectors
     0.000000000  0.000000000  4.289429416     0.000000000  0.000000000  0.233131240
     6.281183480  0.000000000  0.000000000     0.159205666  0.000000000  0.000000000
     0.000000000  6.281183480  0.000000000     0.000000000  0.159205666  0.000000000
  length of vectors
     4.289429416  6.281183480  6.281183480     0.233131240  0.159205666  0.159205666

VASP's OUTCAR for Cu3Se2, relaxed in r2SCAN+D4
  FREE ENERGIE OF THE ION-ELECTRON SYSTEM (eV)
  ---------------------------------------------------
  free  energy   TOTEN  =      -125.96866964 eV
  energy  without entropy=     -125.91545419  energy(sigma->0) =     -125.94206191
  Edisp (eV):   -1.60813
  in kB      -6.31579    -6.31579    -5.41701     0.00000     0.00000     0.00000
  external pressure =       -6.02 kB  Pullay stress =        0.00 kB
 VOLUME and BASIS-vectors are now :
 -----------------------------------------------------------------------------
  energy-cutoff  :      600.00
  volume of cell :      170.45
      direct lattice vectors                 reciprocal lattice vectors
     0.000000000  0.000000000  4.297804432     0.000000000  0.000000000  0.232676944
     6.297512534  0.000000000  0.000000000     0.158792856  0.000000000  0.000000000
     0.000000000  6.297512534  0.000000000     0.000000000  0.158792856  0.000000000
  length of vectors
     4.297804432  6.297512534  6.297512534     0.232676944  0.158792856  0.158792856

VASP's OUTCAR for Cu3Se2, relaxed in r2SCAN+rVV10
  FREE ENERGIE OF THE ION-ELECTRON SYSTEM (eV)
  ---------------------------------------------------
  free  energy   TOTEN  =      -121.79455256 eV
  energy  without entropy=     -121.74135921  energy(sigma->0) =     -121.76795589
  in kB      -6.47830    -6.47830    -5.78348     0.00000    -0.00000     0.00000
  external pressure =       -6.25 kB  Pullay stress =        0.00 kB
 VOLUME and BASIS-vectors are now :
 -----------------------------------------------------------------------------
  energy-cutoff  :      600.00
  volume of cell :      170.83
      direct lattice vectors                 reciprocal lattice vectors
     0.000000000  0.000000000  4.302031268     0.000000000  0.000000000  0.232448334
     6.301487051  0.000000000  0.000000000     0.158692701  0.000000000  0.000000000
     0.000000000  6.301487051  0.000000000     0.000000000  0.158692701  0.000000000
  length of vectors
     4.302031268  6.301487051  6.301487051     0.232448334  0.158692701  0.158692701

VASP's OUTCAR for SiO2, relaxed in r2SCAN+D3(BJ)
  FREE ENERGIE OF THE ION-ELECTRON SYSTEM (eV)
  ---------------------------------------------------
  free  energy   TOTEN  =       -90.21627255 eV
  energy  without entropy=      -90.21627255  energy(sigma->0) =      -90.21627255
 Edisp (eV)   -0.64132
  in kB      -2.05011    -2.05011    -1.99176     0.00000     0.00000     0.00000
  external pressure =       -2.03 kB  Pullay stress =        0.00 kB
 VOLUME and BASIS-vectors are now :
 -----------------------------------------------------------------------------
  energy-cutoff  :      600.00
  volume of cell :      110.76
      direct lattice vectors                 reciprocal lattice vectors
     4.875225378  0.000000000  0.000000000     0.205118722  0.118425349  0.000000000
    -2.437612689  4.222069027  0.000000000     0.000000000  0.236850699  0.000000000
     0.000000000  0.000000000  5.381072181     0.000000000  0.000000000  0.185836571
  length of vectors
     4.875225378  4.875225378  5.381072181     0.236850699  0.236850699  0.185836571

VASP's OUTCAR for SiO2, relaxed in r2SCAN+D4
  FREE ENERGIE OF THE ION-ELECTRON SYSTEM (eV)
  ---------------------------------------------------
  free  energy   TOTEN  =       -90.22586486 eV
  energy  without entropy=      -90.22586486  energy(sigma->0) =      -90.22586486
  Edisp (eV):   -0.64898
  in kB      -2.06417    -2.06417    -2.00413     0.00000    -0.00000     0.00000
  external pressure =       -2.04 kB  Pullay stress =        0.00 kB
 VOLUME and BASIS-vectors are now :
 -----------------------------------------------------------------------------
  energy-cutoff  :      600.00
  volume of cell :      111.12
      direct lattice vectors                 reciprocal lattice vectors
     4.881042825  0.000000000  0.000000000     0.204874252  0.118284205  0.000000000
    -2.440521413  4.227107084  0.000000000     0.000000000  0.236568410  0.000000000
     0.000000000  0.000000000  5.385793983     0.000000000  0.000000000  0.185673645
  length of vectors
     4.881042825  4.881042825  5.385793983     0.236568410  0.236568410  0.185673645

VASP's OUTCAR for SiO2, relaxed in r2SCAN+rVV10
  FREE ENERGIE OF THE ION-ELECTRON SYSTEM (eV)
  ---------------------------------------------------
  free  energy   TOTEN  =       -88.09428014 eV
  energy  without entropy=      -88.09428014  energy(sigma->0) =      -88.09428014
  in kB      -2.01860    -2.01860    -1.94628     0.00000     0.00000     0.00000
  external pressure =       -1.99 kB  Pullay stress =        0.00 kB
 VOLUME and BASIS-vectors are now :
 -----------------------------------------------------------------------------
  energy-cutoff  :      600.00
  volume of cell :      110.13
      direct lattice vectors                 reciprocal lattice vectors
     4.864360818  0.000000000  0.000000000     0.205576855  0.118689853 -0.000000000
    -2.432180409  4.212660041  0.000000000    -0.000000000  0.237379705  0.000000000
     0.000000000  0.000000000  5.374080473     0.000000000 -0.000000000  0.186078345
  length of vectors
     4.864360818  4.864360818  5.374080473     0.237379705  0.237379705  0.186078345

VASP's OUTCAR for SrSeO3, relaxed in r2SCAN+D3(BJ)
  FREE ENERGIE OF THE ION-ELECTRON SYSTEM (eV)
  ---------------------------------------------------
  free  energy   TOTEN  =      -125.89836893 eV
  energy  without entropy=     -125.89836893  energy(sigma->0) =     -125.89836893
 Edisp (eV)   -0.93809
  in kB      -1.79246    -1.57924    -1.56347     0.00000     0.00000    -0.04863
  external pressure =       -1.65 kB  Pullay stress =        0.00 kB
 VOLUME and BASIS-vectors are now :
 -----------------------------------------------------------------------------
  energy-cutoff  :      600.00
  volume of cell :      150.50
      direct lattice vectors                 reciprocal lattice vectors
     4.451823834  0.000000000 -0.004573978     0.224697276  0.000000000  0.068362243
    -0.000000000  5.446690422  0.000000000     0.000000000  0.183597730  0.000000000
    -1.888945467 -0.000000000  6.208703564     0.000165535  0.000000000  0.161114583
  length of vectors
     4.451826183  5.446690422  6.489692976     0.234866477  0.183597730  0.161114668

VASP's OUTCAR for SrSeO3, relaxed in r2SCAN+D4
  FREE ENERGIE OF THE ION-ELECTRON SYSTEM (eV)
  ---------------------------------------------------
  free  energy   TOTEN  =      -125.69979384 eV
  energy  without entropy=     -125.69979384  energy(sigma->0) =     -125.69979384
  Edisp (eV):   -0.73594
  in kB      -1.82111    -1.57777    -1.57546     0.00000     0.00000    -0.05393
  external pressure =       -1.66 kB  Pullay stress =        0.00 kB
 VOLUME and BASIS-vectors are now :
 -----------------------------------------------------------------------------
  energy-cutoff  :      600.00
  volume of cell :      151.15
      direct lattice vectors                 reciprocal lattice vectors
     4.454995741  0.000000000 -0.008915769     0.224604080  0.000000000  0.068442687
    -0.000000000  5.455418195  0.000000000     0.000000000  0.183304004  0.000000000
    -1.896330037 -0.000000000  6.223067533     0.000321790  0.000000000  0.160790513
  length of vectors
     4.455004662  5.455418195  6.505585072     0.234800754  0.183304004  0.160790835

VASP's OUTCAR for SrSeO3, relaxed in r2SCAN+rVV10
  FREE ENERGIE OF THE ION-ELECTRON SYSTEM (eV)
  ---------------------------------------------------
  free  energy   TOTEN  =      -123.12687761 eV
  energy  without entropy=     -123.12687761  energy(sigma->0) =     -123.12687761
  in kB      -1.51659    -1.37510    -1.32880     0.00000     0.00000     0.01600
  external pressure =       -1.41 kB  Pullay stress =        0.00 kB
 VOLUME and BASIS-vectors are now :
 -----------------------------------------------------------------------------
  energy-cutoff  :      600.00
  volume of cell :      150.11
      direct lattice vectors                 reciprocal lattice vectors
     4.452158591 -0.000000000  0.009403633     0.224465012  0.000000000  0.068714845
    -0.000000000  5.440967139  0.000000000     0.000000000  0.183790855  0.000000000
    -1.895809970  0.000000000  6.192883146    -0.000340841 -0.000000000  0.161371337
  length of vectors
     4.452168522  5.440967139  6.476565224     0.234747250  0.183790855  0.161371697

VASP's OUTCAR for SrCuSi4O10, relaxed in r2SCAN+D3(BJ)
  FREE ENERGIE OF THE ION-ELECTRON SYSTEM (eV)
  ---------------------------------------------------
  free  energy   TOTEN  =      -688.74063332 eV
  energy  without entropy=     -688.74063332  energy(sigma->0) =     -688.74063332
 Edisp (eV)   -5.07313
  in kB      -2.25527    -2.25527    -2.18826     0.00000    -0.00000     0.00000
  external pressure =       -2.23 kB  Pullay stress =        0.00 kB
 VOLUME and BASIS-vectors are now :
 -----------------------------------------------------------------------------
  energy-cutoff  :      600.00
  volume of cell :      844.56
      direct lattice vectors                 reciprocal lattice vectors
     7.364696853  0.000000000  0.000000000     0.135782914  0.000000000  0.000000000
     0.000000000  7.364696853  0.000000000     0.000000000  0.135782914  0.000000000
     0.000000000  0.000000000 15.571139037     0.000000000  0.000000000  0.064221378
  length of vectors
     7.364696853  7.364696853 15.571139037     0.135782914  0.135782914  0.064221378

VASP's OUTCAR for SrCuSi4O10, relaxed in r2SCAN+D4
  FREE ENERGIE OF THE ION-ELECTRON SYSTEM (eV)
  ---------------------------------------------------
  free  energy   TOTEN  =      -688.29029173 eV
  energy  without entropy=     -688.29029173  energy(sigma->0) =     -688.29029173
  Edisp (eV):   -4.61534
  in kB      -2.19672    -2.19672    -2.03013     0.00000     0.00000     0.00000
  external pressure =       -2.14 kB  Pullay stress =        0.00 kB
 VOLUME and BASIS-vectors are now :
 -----------------------------------------------------------------------------
  energy-cutoff  :      600.00
  volume of cell :      845.79
      direct lattice vectors                 reciprocal lattice vectors
     7.366436562  0.000000000  0.000000000     0.135750847  0.000000000  0.000000000
     0.000000000  7.366436562  0.000000000     0.000000000  0.135750847  0.000000000
     0.000000000  0.000000000 15.586459366     0.000000000  0.000000000  0.064158253
  length of vectors
     7.366436562  7.366436562 15.586459366     0.135750847  0.135750847  0.064158253

VASP's OUTCAR for SrCuSi4O10, relaxed in r2SCAN+rVV10
  FREE ENERGIE OF THE ION-ELECTRON SYSTEM (eV)
  ---------------------------------------------------
  free  energy   TOTEN  =      -671.78498180 eV
  energy  without entropy=     -671.78498180  energy(sigma->0) =     -671.78498180
  in kB      -3.30153    -3.30153    -3.37976     0.00000     0.00000     0.00000
  external pressure =       -3.33 kB  Pullay stress =        0.00 kB
 VOLUME and BASIS-vectors are now :
 -----------------------------------------------------------------------------
  energy-cutoff  :      600.00
  volume of cell :      845.34
      direct lattice vectors                 reciprocal lattice vectors
     7.368741078  0.000000000  0.000000000     0.135708392  0.000000000  0.000000000
     0.000000000  7.368741078  0.000000000     0.000000000  0.135708392  0.000000000
     0.000000000  0.000000000 15.568410864     0.000000000  0.000000000  0.064232632
  length of vectors
     7.368741078  7.368741078 15.568410864     0.135708392  0.135708392  0.064232632

VASP's OUTCAR for Cu2O, relaxed in r2SCAN+D3(BJ)
  FREE ENERGIE OF THE ION-ELECTRON SYSTEM (eV)
  ---------------------------------------------------
  free  energy   TOTEN  =       -59.30277570 eV
  energy  without entropy=      -59.30277570  energy(sigma->0) =      -59.30277570
 Edisp (eV)   -0.89734
  in kB     -11.30586   -11.30586   -11.30586     0.00000     0.00000     0.00000
  external pressure =      -11.31 kB  Pullay stress =        0.00 kB
 VOLUME and BASIS-vectors are now :
 -----------------------------------------------------------------------------
  energy-cutoff  :      600.00
  volume of cell :       75.57
      direct lattice vectors                 reciprocal lattice vectors
     4.227900289  0.000000000  0.000000000     0.236524027  0.000000000  0.000000000
     0.000000000  4.227900289  0.000000000     0.000000000  0.236524027  0.000000000
     0.000000000  0.000000000  4.227900289     0.000000000  0.000000000  0.236524027
  length of vectors
     4.227900289  4.227900289  4.227900289     0.236524027  0.236524027  0.236524027

VASP's OUTCAR for Cu2O, relaxed in r2SCAN+D4
  FREE ENERGIE OF THE ION-ELECTRON SYSTEM (eV)
  ---------------------------------------------------
  free  energy   TOTEN  =       -59.15975622 eV
  energy  without entropy=      -59.15975622  energy(sigma->0) =      -59.15975622
  Edisp (eV):   -0.75144
  in kB     -10.89419   -10.89419   -10.89419     0.00000     0.00000    -0.00000
  external pressure =      -10.89 kB  Pullay stress =        0.00 kB
 VOLUME and BASIS-vectors are now :
 -----------------------------------------------------------------------------
  energy-cutoff  :      600.00
  volume of cell :       75.88
      direct lattice vectors                 reciprocal lattice vectors
     4.233533000  0.000000000  0.000000000     0.236209332  0.000000000  0.000000000
     0.000000000  4.233533000  0.000000000     0.000000000  0.236209332  0.000000000
     0.000000000  0.000000000  4.233533000     0.000000000  0.000000000  0.236209332
  length of vectors
     4.233533000  4.233533000  4.233533000     0.236209332  0.236209332  0.236209332

VASP's OUTCAR for Cu2O, relaxed in r2SCAN+rVV10
  FREE ENERGIE OF THE ION-ELECTRON SYSTEM (eV)
  ---------------------------------------------------
  free  energy   TOTEN  =       -56.65848690 eV
  energy  without entropy=      -56.65848690  energy(sigma->0) =      -56.65848690
  in kB     -12.16145   -12.16145   -12.16145     0.00000     0.00000     0.00000
  external pressure =      -12.16 kB  Pullay stress =        0.00 kB
 VOLUME and BASIS-vectors are now :
 -----------------------------------------------------------------------------
  energy-cutoff  :      600.00
  volume of cell :       75.88
      direct lattice vectors                 reciprocal lattice vectors
     4.233533419  0.000000000  0.000000000     0.236209308  0.000000000  0.000000000
     0.000000000  4.233533419  0.000000000     0.000000000  0.236209308  0.000000000
     0.000000000  0.000000000  4.233533419     0.000000000  0.000000000  0.236209308
  length of vectors
     4.233533419  4.233533419  4.233533419     0.236209308  0.236209308  0.236209308

VASP's OUTCAR for Cu9Se5, relaxed in r2SCAN+D3(BJ)
  FREE ENERGIE OF THE ION-ELECTRON SYSTEM (eV)
  ---------------------------------------------------
  free  energy   TOTEN  =      -173.79652559 eV
  energy  without entropy=     -173.77469835  energy(sigma->0) =     -173.78561197
 Edisp (eV)   -3.05463
  in kB      -9.00681    -9.00681    -9.97400     0.00004     0.00000     0.00000
  external pressure =       -9.33 kB  Pullay stress =        0.00 kB
 VOLUME and BASIS-vectors are now :
 -----------------------------------------------------------------------------
  energy-cutoff  :      600.00
  volume of cell :      225.45
      direct lattice vectors                 reciprocal lattice vectors
     0.000000000  0.000000000 -5.618544051    -0.111627838 -0.000000000 -0.177982052
     4.479169440 -4.479169440 -2.809272025     0.111627838 -0.111627838 -0.000000000
    -4.479169440 -4.479169440  2.809272025    -0.111627838 -0.111627838 -0.000000000
  length of vectors
     5.618544051  6.929496884  6.929496884     0.210091373  0.157865602  0.157865602

VASP's OUTCAR for Cu9Se5, relaxed in r2SCAN+D4
  FREE ENERGIE OF THE ION-ELECTRON SYSTEM (eV)
  ---------------------------------------------------
  free  energy   TOTEN  =      -173.07528676 eV
  energy  without entropy=     -173.05342823  energy(sigma->0) =     -173.06435750
  Edisp (eV):   -2.31321
  in kB      -8.23323    -8.23323    -9.23926     0.00003     0.00000     0.00000
  external pressure =       -8.57 kB  Pullay stress =        0.00 kB
 VOLUME and BASIS-vectors are now :
 -----------------------------------------------------------------------------
  energy-cutoff  :      600.00
  volume of cell :      227.44
      direct lattice vectors                 reciprocal lattice vectors
    -0.000000000  0.000000000 -5.654523501    -0.111493984 -0.000000000 -0.176849561
     4.484546899 -4.484546899 -2.827261750     0.111493984 -0.111493984 -0.000000000
    -4.484546899 -4.484546899  2.827261750    -0.111493984 -0.111493984 -0.000000000
  length of vectors
     5.654523501  6.943754804  6.943754804     0.209061416  0.157676304  0.157676304

VASP's OUTCAR for Cu9Se5, relaxed in r2SCAN+rVV10
  FREE ENERGIE OF THE ION-ELECTRON SYSTEM (eV)
  ---------------------------------------------------
  free  energy   TOTEN  =      -167.07685416 eV
  energy  without entropy=     -167.05464192  energy(sigma->0) =     -167.06574804
  in kB      -8.45818    -8.45818    -9.45500    -0.00003     0.00000    -0.00000
  external pressure =       -8.79 kB  Pullay stress =        0.00 kB
 VOLUME and BASIS-vectors are now :
 -----------------------------------------------------------------------------
  energy-cutoff  :      600.00
  volume of cell :      227.90
      direct lattice vectors                 reciprocal lattice vectors
    -0.000000000  0.000000000 -5.647631573    -0.111312842 -0.000000000 -0.177065375
     4.491844723 -4.491844723 -2.823815786     0.111312842 -0.111312842 -0.000000000
    -4.491844723 -4.491844723  2.823815786    -0.111312842 -0.111312842 -0.000000000
  length of vectors
     5.647631573  6.951782047  6.951782047     0.209147545  0.157420130  0.157420130
